# Phonons of Sr2Ge in DFT: Sr5Ge2Cl2

Calculated with VASP (r²SCAN+rVV10) and phonopy.

## The displacements

| Run | Atom | Displacement (Å) | Energy above the undisplaced cell (meV) | Restoring force over displacement (eV/Å²) | Electronic steps |
| --- | --- | --- | --- | --- | --- |
| 1 | Ge 1 | −0.0124 −0.0157 0.0000 | 0.85 | 3.801 | 12 |
| 2 | Ge 1 | 0.0129 0.0000 −0.0152 | 0.90 | 4.156 | 13 |
| 3 | Sr 17 | −0.0124 −0.0157 0.0000 | 0.71 | 4.383 | 12 |
| 4 | Sr 17 | 0.0129 0.0000 −0.0152 | 1.09 | 4.150 | 12 |
| 5 | Sr 33 | −0.0124 −0.0157 0.0000 | 0.55 | 2.701 | 12 |
| 6 | Sr 33 | 0.0129 0.0000 −0.0152 | 0.87 | 3.752 | 12 |
| 7 | Ge 1 | 0.0124 0.0157 0.0000 | 0.75 | 3.792 | 12 |
| 8 | Ge 1 | −0.0129 0.0000 0.0152 | 0.82 | 4.515 | 12 |
| 9 | Sr 17 | 0.0124 0.0157 0.0000 | 1.07 | 4.361 | 11 |
| 10 | Sr 17 | −0.0129 0.0000 0.0152 | 0.58 | 4.211 | 13 |
| 11 | Sr 33 | 0.0124 0.0157 0.0000 | 0.56 | 2.666 | 13 |
| 12 | Sr 33 | −0.0129 0.0000 0.0152 | 0.61 | 3.664 | 13 |

## The run that the report quotes

```
DAV:   6    -0.872733506751E+03    0.17835E-03   -0.10226E-02  6984   0.352E-01    0.154E+00
DAV:   7    -0.872732952865E+03    0.55389E-03   -0.23975E-03  6816   0.238E-01    0.254E-01
DAV:   8    -0.872732901357E+03    0.51508E-04   -0.33375E-04  6872   0.856E-02    0.124E-01
DAV:   9    -0.872732886771E+03    0.14586E-04   -0.38089E-05  6168   0.351E-02    0.640E-02
DAV:  10    -0.872732882030E+03    0.47414E-05   -0.63951E-06  4656   0.142E-02    0.389E-02
DAV:  11    -0.872732874637E+03    0.73930E-05   -0.19938E-06  3312   0.104E-02    0.868E-03
DAV:  12    -0.872732875403E+03   -0.76668E-06   -0.11217E-06  3104   0.873E-03
   1 F= -.87273288E+03 E0= -.87273288E+03  d E =-.149003E-17
```

```
  FREE ENERGIE OF THE ION-ELECTRON SYSTEM (eV)
  ---------------------------------------------------
  free  energy   TOTEN  =      -872.73287540 eV

  energy  without entropy=     -872.73287540  energy(sigma->0) =     -872.73287540
 POSITION                                       TOTAL-FORCE (eV/Angst)
 -----------------------------------------------------------------------------------
      6.09816     -3.85792      0.96189         0.003780     -0.001203      0.008566
      6.09816     -9.00182      0.96189         0.003985     -0.001002      0.008793
     -2.00056     -3.85792      0.96189         0.005111     -0.001047      0.009068
     -2.00056     -9.00182      0.96189         0.005147     -0.000733      0.007379
     10.09928     -1.28597     -0.96189        -0.008159     -0.001666     -0.002731
     10.09928     -6.42987     -0.96189        -0.004452      0.001724     -0.009249
      2.00056     -1.28597     -0.96189        -0.004083      0.000222     -0.008874
      2.00056     -6.42987     -0.96189        -0.004753      0.001568     -0.007509
      2.04880     -3.85792      3.81040        -0.002010     -0.020349     -0.018687
      2.04880     -9.00182      3.81040         0.005053     -0.000855     -0.008187
      2.04880     -3.85792     -5.73419         0.005669     -0.000865     -0.008718
      2.04880     -9.00182     -5.73419         0.003972     -0.014259     -0.001670
      6.04992     -1.28597      5.73419        -0.018770     -0.002686      0.007664
      6.04992     -6.42987      5.73419        -0.006094      0.001127      0.008500
      6.04992     -1.28597     -3.81040        -0.001071     -0.000202      0.008449
      6.04992     -6.42987     -3.81040        -0.003406      0.002614      0.008411
     10.91515     -1.30169     -4.01669         0.029430      0.076630      0.004415
      2.82880     -6.42987      5.52790        -0.014955     -0.000609      0.004775
      2.82880     -1.28597     -4.01669        -0.014817     -0.000223      0.004286
      2.82880     -6.42987     -4.01669        -0.015203     -0.000374      0.004151
      5.26992     -3.85792      4.01669         0.019991      0.000623     -0.004495
      5.26992     -9.00182      4.01669         0.015914      0.000698     -0.005160
      5.26992     -3.85792     -5.52790         0.014096     -0.000735     -0.004386
     -2.82880     -9.00182      4.01669         0.004945     -0.011220      0.003136
      6.87816     -1.28597      8.78899        -0.015064      0.000531     -0.004880
     -1.22056     -6.42987     -0.75561        -0.014971     -0.000261     -0.004512
      6.87816     -1.28597     -0.75561        -0.015048      0.000530     -0.003569
      6.87816     -6.42987     -0.75561        -0.015113     -0.000363     -0.004310
      1.22056     -3.85792      0.75561         0.015089     -0.000676      0.003392
      1.22056     -9.00182      0.75561         0.014723     -0.000990      0.004413
      9.31928     -3.85792      0.75561         0.014739     -0.000377      0.004434
      1.22056     -9.00182     -8.78899         0.014349     -0.000684      0.004773
      8.24315     -3.85792     -3.10867        -0.013945     -0.012877      0.013684
      0.14443     -9.00182      6.43593        -0.001407     -0.000687      0.008353
      0.14443     -3.85792     -3.10867        -0.001068      0.000262      0.007864
      0.14443     -9.00182     -3.10867         0.003270      0.000921      0.007037
      7.95429     -1.28597      3.10867        -0.000495     -0.000388     -0.008012
      7.95429     -6.42987      3.10867         0.000266     -0.001339     -0.007667
      7.95429     -1.28597     -6.43593        -0.005825      0.004296     -0.015388
     -0.14443     -6.42987      3.10867        -0.000695     -0.001993     -0.008947
      4.19379     -3.85792      7.88096         0.005683     -0.003011     -0.003010
     -3.90493     -9.00182     -1.66363        -0.000138      0.000404     -0.007759
      4.19379     -3.85792     -1.66363        -0.000519     -0.000411     -0.008053
      4.19379     -9.00182     -1.66363        -0.005013     -0.011060     -0.021386
      3.90493     -1.28597      1.66363         0.001146      0.002667      0.011318
      3.90493     -6.42987      1.66363         0.000385     -0.001079      0.007642
     12.00365     -1.28597      1.66363         0.000006      0.000160      0.008109
      3.90493     -6.42987     -7.88096         0.000322     -0.000751      0.008550
 -----------------------------------------------------------------------------------
    total drift:                                0.000028      0.000023      0.000016
```

## Frequencies at the wave vectors that the supercell holds, in THz

(−0.250, 0.500, 0.500): 1.18 1.18 1.66 1.66 1.81 1.81 1.86 1.86 2.19 2.19 2.38 2.38 2.86 2.86 2.89 2.89 3.16 3.16 3.26 3.26 3.48 3.48 3.59 3.59 3.94 3.94 3.98 3.98 4.33 4.33 4.50 4.50 4.70 4.70 4.90 4.90

(0.500, 0.000, 0.000): 1.43 1.43 1.74 1.74 1.83 1.83 1.93 1.93 2.21 2.21 2.45 2.45 2.84 2.84 3.07 3.07 3.23 3.23 3.35 3.35 3.50 3.50 3.82 3.82 3.97 3.97 4.01 4.01 4.33 4.33 4.55 4.55 4.57 4.57 4.63 4.63

Further known sources of error: the phonons' missing dipole–dipole term.
